# The study of a defect in HSE06 for S10: In3Ag3N4O16

Its self-consistent runs, the preliminary ones and those for corrections included. Energies and band edges depend on the cutoff and k-points, and different programs and functionals share no zero. A gap that is reported also takes in k-points off these meshes
| Program | Functional | Cutoff (eV) | Cell | Å³/atom | k-points | Energy (eV) | Band edges on its mesh (eV) | Pressure (GPa) | Largest force (eV/Å) |
| --- | --- | --- | --- | --- | --- | --- | --- | --- | --- |
| Our DFT code | r2scan+rvv10 | 500 | Ag3In3N4O16 | 12.340 | 18 | −50243.33483 | 6.4160 8.2928 | −0.101 | 0.0691 |
| Our DFT code | r2scan+rvv10 | 500 | Ag3In3N4O16 | 12.323 | 18 | −50243.33864 | 6.4616 8.3251 | −0.001 | 0.0060 |
| Our DFT code | r2scan+rvv10 | 500 | Ag3In3N4O16 | 12.323 | 67 | −50243.33861 | 6.4602 8.3251 | −0.001 | 0.0060 |
| Our DFT code | r2scan (the frozen core as stored) | 500 | Ag3In3N4O16 | 12.323 | 18 | −50259.66018 | 6.4710 8.3727 | 1.241 | 0.0896 |
| Our DFT code | r2scan (the frozen core as stored) | 500 | Ag3In3N4O16 | 12.323 | 67 | −50259.66015 | 6.4694 8.3727 | 1.241 | 0.0896 |
| Our DFT code | r2scan (the frozen core as stored) | 500 | Ag3In3N4O16 | 12.323 | 67 | −50259.66015 | 6.4694 8.3727 |  |  |
| Our DFT code | hse06 (the frozen core as stored) | 500 | Ag3In3N4O16 | 12.323 | 18 | −50171.45007 | 5.5569 8.7084 |  |  |
| Our DFT code | r2scan (the frozen core as stored) | 500 | Ag3In3N4O16 | 12.323 | 38 | −50259.66011 | 6.4733 8.3727 | 1.241 | 0.0896 |
| VASP | r2scan | 420 | Ag3In3N4O16 | 12.323 | 38 | −280.99227 |  | −0.346 | 0.6616 |
| VASP | r2scan+rvv10 | 420 | Ag3In3N4O16 | 12.323 | 38 | −275.32048 |  | −1.569 | 0.7360 |
| Our DFT code | r2scan | 500 | Ag3In3N4O16 | 12.323 | 18 | −50259.68779 | 6.4718 8.3748 | 1.253 | 0.0789 |
| Our DFT code | r2scan | 500 | Ag3In3N4O16 | 12.323 | 67 | −50259.68776 | 6.4702 8.3747 | 1.253 | 0.0789 |
| Our DFT code | r2scan | 500 | Ag3In3N4O16 | 12.323 | 18 | −50259.68779 | 6.4718 8.3748 |  |  |
| Our DFT code | r2scan | 500 | Ag3In3N4O16 | 12.323 | 30 | −50259.68778 | 6.4720 8.3747 |  |  |
